# Searches of neighbouring compositions: KRbTa3AuO9

DFT here is VASP in r²SCAN+rVV10. “The potential” is a learned interatomic potential.

Rb2Ta4O11, as DFT relaxed it:
R-3c; a 6.315, b 6.315, c 37.158, α 90.0, β 90.0, γ 120.0
Rb 12c 0.000 0.000 0.176
Ta 18e 0.633 0.633 0.250
Ta 6b 0.333 0.667 0.167
O 36f 0.109 0.711 0.134
O 18e 0.422 0.088 0.083
O 12c 0.667 0.333 0.240
Rb has 10 O at 2.72–3.17 Å; Ta has 6 O at 1.95–2.05 Å.

The relaxation of Rb2Ta4O11 on the coarser k-mesh, printed by the script:
step   energy/eV  volume/Å³  force/(eV/Å)  pressure/GPa  cycles
   1  -699.43061    424.881        0.0986         1.263      11
   2  -699.44776    427.384        0.0121         0.236      17
   3  -699.44766    428.066        0.0059        -0.289      16
   4  -699.44791    427.709        0.0023        -0.114      14

VASP's OSZICAR for Rb2Ta4O11, on the final 5×4×2 k-mesh:
       N       E                     dE             d eps       ncg     rms          rms(c)
DAV:   1    -0.699551458725E+03   -0.69955E+03   -0.12063E+01  9800   0.152E+01    0.109E+02
DAV:   2    -0.699460769054E+03    0.90690E-01   -0.72805E-01 12913   0.647E+00    0.705E+01
DAV:   3    -0.699466840071E+03   -0.60710E-02   -0.30797E-01 11480   0.258E+00    0.395E+00
DAV:   4    -0.699457726832E+03    0.91132E-02   -0.42462E-02 12882   0.148E+00    0.382E+00
DAV:   5    -0.699456202811E+03    0.15240E-02   -0.13023E-02 12000   0.469E-01    0.197E+00
DAV:   6    -0.699456193794E+03    0.90174E-05   -0.27553E-03 12656   0.260E-01    0.112E+00
DAV:   7    -0.699456029609E+03    0.16419E-03   -0.10546E-03 13928   0.224E-01    0.256E-01
DAV:   8    -0.699456047258E+03   -0.17650E-04   -0.18484E-04 10168   0.477E-02    0.210E-01
DAV:   9    -0.699456027313E+03    0.19945E-04   -0.53561E-05  8248   0.469E-02    0.341E-01
DAV:  10    -0.699456026472E+03    0.84106E-06   -0.28309E-05  6096   0.192E-02
   1 F= -.69945603E+03 E0= -.69945603E+03  d E =-.565987E-23

KRbTa2O6, as DFT relaxed it:
Cm; a 5.664, b 5.663, c 8.008, α 90.0, β 90.0, γ 90.0
K 2a 0.497 0.000 0.151
Rb 2a 0.498 0.000 0.650
Ta 2a 0.994 0.000 0.904
Ta 2a 0.994 0.000 0.400
O 2a 0.000 0.000 0.649
O 4b 0.251 0.750 0.394
O 4b 0.251 0.750 0.904
O 2a 0.001 0.000 0.149
K has 12 O at 2.79–2.85 Å; Rb has 12 O at 2.82–2.87 Å; Ta has 6 O at 1.96–2.05 Å.

The relaxation of KRbTa2O6 on the coarser k-mesh, printed by the script:
step   energy/eV  volume/Å³  force/(eV/Å)  pressure/GPa  cycles
   1  -189.44824    128.761        0.1895         1.009      10
   2  -189.45506    128.967         0.044         0.071      13
   3  -189.45549    128.887        0.0124         0.023      16
   4  -189.48397    128.887        0.1333         0.006      11
   5  -189.48893    128.557         0.045         0.099      15
   6  -189.49004    128.439        0.0223         0.102      14
   7  -189.49039    128.425        0.0082         0.013      14

VASP's OSZICAR for KRbTa2O6, on the final 6×6×3 k-mesh:
       N       E                     dE             d eps       ncg     rms          rms(c)
DAV:   1    -0.189551506193E+03   -0.18955E+03   -0.29715E+00  5200   0.119E+01    0.597E+01
DAV:   2    -0.189490267943E+03    0.61238E-01   -0.31703E-01  7200   0.552E+00    0.379E+01
DAV:   3    -0.189492918885E+03   -0.26509E-02   -0.48015E-02  6136   0.156E+00    0.499E+00
DAV:   4    -0.189490623768E+03    0.22951E-02   -0.58978E-03  7120   0.580E-01    0.210E+00
DAV:   5    -0.189490381154E+03    0.24261E-03   -0.25556E-03  6592   0.243E-01    0.785E-01
DAV:   6    -0.189490405695E+03   -0.24541E-04   -0.23322E-04  6656   0.111E-01    0.194E-01
DAV:   7    -0.189490391597E+03    0.14098E-04   -0.10049E-04  6464   0.746E-02    0.441E-01
DAV:   8    -0.189490385092E+03    0.65047E-05   -0.16280E-05  4600   0.215E-02    0.171E-01
DAV:   9    -0.189490383683E+03    0.14094E-05   -0.10952E-05  4256   0.165E-02
   1 F= -.18949038E+03 E0= -.18949038E+03  d E =-.323321E-42

Rb4Ta6O17, as DFT relaxed it:
P-1; a 3.909, b 9.396, c 10.782, α 103.3, β 90.0, γ 90.0
Rb 2i 0.001 0.642 0.956
Rb 2i 0.999 0.222 0.428
Ta 2i 0.499 0.515 0.321
Ta 2i 0.498 0.098 0.140
Ta 2i 0.497 0.198 0.768
O 2i 0.500 0.119 0.954
O 2i 0.500 0.692 0.770
O 2i 0.500 0.587 0.157
O 2i 0.500 0.019 0.290
O 2i 0.000 0.488 0.677
O 2i 0.501 0.742 0.387
O 2i 0.999 0.111 0.140
O 1h 0.500 0.500 0.500
O 2i 0.999 0.195 0.787
Rb has 11 O at 2.75–3.22 Å; Ta has 6 O at 1.87–2.29 Å.

The relaxation of Rb4Ta6O17 on the coarser k-mesh, printed by the script:
step   energy/eV  volume/Å³  force/(eV/Å)  pressure/GPa  cycles
   1  -545.43678    384.102        0.3337         1.064      12
   2  -545.51599    385.687        0.1897         0.038      27
   3  -545.53863    385.473        0.1224         0.223      12
   4  -545.54777     386.12        0.0637         0.165      12
   5  -545.55704    387.326        0.0785        -0.147      11
   6  -545.56184    387.228        0.0948        -0.054      14
   7  -545.56353    386.909        0.0519        -0.054      13
   8  -545.56439    386.828         0.039         0.129      12
   9  -545.60218    386.828         0.236         0.081      13
  10  -545.65812    384.655        0.1263          0.04      13
  11  -545.66517    385.324        0.0355         0.055      12

VASP's OSZICAR for Rb4Ta6O17, on the final 6×3×2 k-mesh:
       N       E                     dE             d eps       ncg     rms          rms(c)
DAV:   1    -0.545774622654E+03   -0.54577E+03   -0.88174E+00  7376   0.163E+01    0.949E+01
DAV:   2    -0.545693355546E+03    0.81267E-01   -0.76150E-01  9060   0.736E+00    0.623E+01
DAV:   3    -0.545676225666E+03    0.17130E-01   -0.41493E-01  8968   0.405E+00    0.394E+00
DAV:   4    -0.545665470157E+03    0.10756E-01   -0.78153E-02  9208   0.228E+00    0.237E+00
DAV:   5    -0.545665016861E+03    0.45330E-03   -0.21108E-02  8952   0.661E-01    0.152E+00
DAV:   6    -0.545665479580E+03   -0.46272E-03   -0.40076E-03  9880   0.362E-01    0.611E-01
DAV:   7    -0.545665139784E+03    0.33980E-03   -0.24429E-03 10048   0.412E-01    0.347E-01
DAV:   8    -0.545665167495E+03   -0.27711E-04   -0.44564E-04  7880   0.102E-01    0.293E-01
DAV:   9    -0.545665156881E+03    0.10614E-04   -0.13073E-04  8752   0.645E-02    0.582E-02
DAV:  10    -0.545665165078E+03   -0.81972E-05   -0.15897E-05  4584   0.287E-02    0.485E-02
DAV:  11    -0.545665168049E+03   -0.29714E-05   -0.84385E-06  3976   0.305E-02
   1 F= -.54566517E+03 E0= -.54566517E+03  d E =-.299862E-32

KRbTa4O11, as DFT relaxed it:
P-1; a 7.688, b 7.793, c 9.559, α 81.8, β 81.3, γ 66.0
K 2i 0.819 0.335 0.418
Rb 2i 0.317 0.814 0.899
Ta 2i 0.202 0.309 0.997
Ta 2i 0.620 0.104 0.713
Ta 2i 0.893 0.390 0.785
Ta 2i 0.685 0.797 0.505
O 2i 0.410 0.238 0.853
O 2i 0.950 0.801 0.075
O 2i 0.810 0.939 0.575
O 2i 0.542 0.022 0.361
O 2i 0.787 0.219 0.746
O 2i 0.694 0.894 0.867
O 2i 0.106 0.321 0.630
O 2i 0.749 0.593 0.648
O 2i 0.496 0.291 0.562
O 2i 0.296 0.483 0.065
O 2i 0.029 0.540 0.860
K has 9 O at 2.77–3.26 Å; Rb has 9 O at 2.88–3.38 Å; Ta has 6 O at 1.88–2.15 Å.

The relaxation of KRbTa4O11 on the coarser k-mesh, printed by the script:
step   energy/eV  volume/Å³  force/(eV/Å)  pressure/GPa  cycles
   1  -683.31977    514.869        0.1724         0.893      10
   2  -683.28204    525.222        0.1855        -0.709      15
   3  -683.33577    514.998        0.0279        -0.042      14

VASP's OSZICAR for KRbTa4O11, on the final 4×4×3 k-mesh:
       N       E                     dE             d eps       ncg     rms          rms(c)
DAV:   1    -0.683732512058E+03   -0.68373E+03   -0.10957E+01 11976   0.142E+01    0.120E+02
DAV:   2    -0.683319250668E+03    0.41326E+00   -0.14708E+00 16056   0.714E+00    0.694E+01
DAV:   3    -0.683346972606E+03   -0.27722E-01   -0.30433E-01 17080   0.293E+00    0.105E+01
DAV:   4    -0.683336070599E+03    0.10902E-01   -0.58157E-02 15936   0.168E+00    0.322E+00
DAV:   5    -0.683336841217E+03   -0.77062E-03   -0.25439E-02 17688   0.642E-01    0.123E+00
DAV:   6    -0.683336760172E+03    0.81045E-04   -0.20620E-03 16168   0.274E-01    0.249E-01
DAV:   7    -0.683336814873E+03   -0.54701E-04   -0.98957E-04 16712   0.154E-01    0.343E-01
DAV:   8    -0.683336757287E+03    0.57586E-04   -0.19030E-04 13864   0.922E-02    0.203E-01
DAV:   9    -0.683336751689E+03    0.55983E-05   -0.88176E-05 13664   0.436E-02
   1 F= -.68333675E+03 E0= -.68333675E+03  d E =-.216205E-40

The lowest states of the two searches for Rb2Ta3AuO9, in the potential:
group  atoms  Å³/atom  meV/atom
P1        30    16.22       0.0
P1        30    16.22       0.0
P1        30    16.25       1.8
P1        30    16.25       1.8
C2        30    16.29       4.6
P1        30    16.65       9.6
P1        30    16.16       9.8
P1        60    16.28       9.9
P1        30    16.21      10.1
P1        30    16.21      10.1
P1        30    16.39      11.2
P1        30    16.39      11.2

The lowest of them:
P1; a 7.664, b 8.296, c 9.318, α 113.6, β 99.7, γ 108.0
Rb 0.165 0.708 0.147
Rb 0.078 0.558 0.443
Rb 0.379 0.944 0.780
Rb 0.636 0.075 0.224
Ta 0.512 0.493 0.161
Ta 0.809 0.849 0.491
Ta 0.840 0.830 0.818
Ta 0.174 0.171 0.158
Ta 0.182 0.161 0.488
Ta 0.492 0.499 0.818
Au 0.840 0.341 0.663
Au 0.808 0.295 0.979
O 0.662 0.464 0.000
O 0.047 0.891 0.417
O 0.725 0.561 0.347
O 0.677 0.871 0.651
O 0.597 0.784 0.305
O 0.278 0.448 0.231
O 0.975 0.812 0.662
O 0.406 0.215 0.084
O 0.067 0.894 0.994
O 0.027 0.191 0.309
O 0.944 0.123 0.973
O 0.614 0.778 0.898
O 0.320 0.129 0.329
O 0.736 0.544 0.744
O 0.393 0.214 0.671
O 0.367 0.524 0.979
O 0.284 0.452 0.638
O 0.937 0.135 0.569
Rb has 5 or 6 O at 2.65–3.13 Å; Ta has 6 O at 1.89–2.14 Å; Au has 2 O at 2.00–2.02 Å.

The lowest states of the two searches for K2Ta3AuO9, in the potential:
group  atoms  Å³/atom  meV/atom
P1        30    15.60       0.0
P1        30    15.60       0.0
P1        30    15.66       3.3
P1        30    15.66       3.3
P1        30    14.72       3.6
P1        30    15.55       3.8
C2        30    15.66       4.9
Cm        15    14.72       7.3
Cm        15    14.72       7.3
P1        30    14.73       8.0
C2        30    15.62       9.9
P1        30    15.69      12.0

The lowest of them:
P1; a 7.459, b 8.153, c 9.286, α 113.6, β 100.2, γ 106.6
K 0.782 0.713 0.054
K 0.527 0.593 0.609
K 0.995 0.951 0.675
K 0.086 0.110 0.386
Ta 0.324 0.837 0.013
Ta 0.990 0.497 0.673
Ta 0.979 0.507 0.343
Ta 0.682 0.157 0.011
Ta 0.655 0.170 0.670
Ta 0.354 0.820 0.341
Au 0.329 0.327 0.172
Au 0.353 0.362 0.853
O 0.181 0.856 0.167
O 0.098 0.778 0.833
O 0.755 0.452 0.751
O 0.556 0.877 0.930
O 0.216 0.541 0.862
O 0.142 0.474 0.523
O 0.837 0.540 0.501
O 0.770 0.448 0.153
O 0.437 0.121 0.090
O 0.226 0.534 0.263
O 0.888 0.212 0.198
O 0.812 0.137 0.851
O 0.500 0.188 0.828
O 0.437 0.108 0.485
O 0.108 0.780 0.414
O 0.890 0.215 0.597
O 0.569 0.878 0.527
O 0.491 0.796 0.183
K has 5 or 6 O at 2.57–3.01 Å; Ta has 6 O at 1.89–2.12 Å; Au has 2 O at 1.99–2.00 Å.

The lowest states of the two searches for Rb3Ta4AuO12, in the potential:
group  atoms  Å³/atom  meV/atom
P-1       40    16.30       0.0
P-1       40    16.30       0.0
P-1       40    16.04       5.9
P-1       40    16.04       5.9
P1        20    16.32       6.8
P1        20    16.32       6.8
C2/m      40    16.07       6.9
P1        60    16.04       8.7
P1        60    16.03      10.0
P1        40    16.11      10.5
P1        40    16.11      10.5
P-1       40    16.07      11.3

The lowest of them:
P-1; a 6.509, b 10.139, c 10.289, α 104.0, β 91.2, γ 97.6
Rb 2i 0.658 0.057 0.806
Rb 2i 0.263 0.118 0.596
Rb 2i 0.009 0.408 0.793
Ta 2i 0.744 0.273 0.463
Ta 2i 0.193 0.824 0.848
Ta 2i 0.250 0.212 0.027
Ta 2i 0.206 0.345 0.352
Au 2i 0.520 0.443 0.852
O 2i 0.871 0.832 0.796
O 2i 0.693 0.178 0.589
O 2i 0.454 0.295 0.409
O 2i 0.767 0.464 0.572
O 2i 0.279 0.890 0.690
O 2i 0.958 0.235 0.004
O 2i 0.708 0.606 0.826
O 2i 0.051 0.282 0.488
O 2i 0.543 0.194 0.089
O 2i 0.214 0.022 0.943
O 2i 0.337 0.280 0.880
O 2i 0.116 0.651 0.712
Rb has 6 to 9 O at 2.70–3.26 Å; Ta has 6 O at 1.80–2.29 Å; Au has 2 O at 1.99 Å.

The lowest states of the two searches for RbTa2AuO6, in the potential:
group  atoms  Å³/atom  meV/atom
C2/m      20    15.82       0.0
C2/m      20    15.81       0.0
P-1       20    16.27       6.0
P-1       20    16.01      13.3
P-1       20    16.01      13.3
C2/c      20    16.12      13.7
P1        20    15.82      19.2
P1        20    15.83      19.2
P1        20    16.23      19.4
P1        20    16.23      19.4
P-1       20    17.70      25.1
P1        20    16.13      25.9

The lowest of them:
C2/m; a 9.685, b 8.679, c 7.526, α 90.0, β 90.7, γ 90.0
Rb 4h 0.500 0.210 0.500
Ta 4g 0.500 0.294 0.000
Ta 4i 0.242 0.000 0.804
Au 4i 0.209 0.000 0.314
O 4i 0.871 0.000 0.933
O 8j 0.379 0.843 0.887
O 4i 0.718 0.000 0.436
O 8j 0.396 0.338 0.212
Rb has 4 O at 2.63–2.83 Å; Ta has 6 O at 1.85–2.27 Å; Au has 2 O at 2.00–2.01 Å.

The lowest states of the two searches for KTa2AuO6, in the potential:
group  atoms  Å³/atom  meV/atom
C2/m      20    15.27       0.0
C2/m      20    15.27       0.0
P1        20    15.35      18.8
P1        20    15.35      18.8
P21       40    15.76      26.7
C2/m      20    14.95      27.2
C2/m      20    14.95      27.2
P1        20    15.75      27.4
P1        40    15.70      28.4
C2/m      20    15.97      31.9
P1        20    15.19      33.4
P1        20    15.05      33.5

The lowest of them:
C2/m; a 9.617, b 8.643, c 7.352, α 90.0, β 91.5, γ 90.0
K 4g 0.500 0.783 0.000
Ta 4h 0.500 0.705 0.500
Ta 4i 0.246 0.000 0.703
Au 4i 0.783 0.000 0.808
O 4i 0.698 0.000 0.054
O 4i 0.872 0.000 0.564
O 8j 0.608 0.662 0.722
O 8j 0.380 0.157 0.614
K has 4 O at 2.54–2.70 Å; Ta has 6 O at 1.85–2.25 Å; Au has 2 O at 2.00–2.01 Å.

The lowest states of the two searches for TaAuO3, in the potential:
group  atoms  Å³/atom  meV/atom
C2/m      20    14.53       0.0
C2/m      20    14.53       0.0
Cm        20    14.96      12.5
P-1       20    14.71      14.9
C2        20    15.07      15.8
C2        20    15.07      15.8
C2        20    15.40      17.6
P1        20    15.69      23.5
C2        20    15.68      23.8
C2/c      10    13.64      25.4
C2/c      10    13.65      25.4
C2        20    15.41      27.9

The lowest of them:
C2/m; a 9.497, b 8.560, c 7.150, α 90.0, β 90.6, γ 90.0
Ta 4h 0.500 0.702 0.500
Ta 4i 0.254 0.000 0.716
Au 4g 0.500 0.674 0.000
Au 4i 0.767 0.000 0.797
O 4i 0.679 0.000 0.048
O 4i 0.870 0.000 0.550
O 8j 0.598 0.663 0.743
O 8j 0.370 0.161 0.602
Ta has 6 O at 1.80–2.22 Å; Au has 2 O at 1.99–2.07 Å.

The lowest states of the two searches for Ta4Au2O11, in the potential:
group  atoms  Å³/atom  meV/atom
C2/c      34    12.59       0.0
P1        34    12.52      10.9
P-1       17    12.63      11.9
P1        34    12.61      12.6
P1        34    12.54      14.9
P1        17    12.57      15.8
P-1       17    13.93      20.5
P1        34    12.48      22.7
P1        17    12.54      35.1
P-1       17    13.32      36.2
P-1       17    12.42      47.8
P-1       17    13.76      48.3

The lowest of them:
C2/c; a 11.218, b 6.065, c 13.141, α 90.0, β 106.8, γ 90.0
Ta 8f 0.677 0.938 0.253
Ta 4e 0.000 0.889 0.250
Ta 4c 0.250 0.750 0.500
Au 4b 0.000 0.500 0.500
Au 4a 0.000 0.000 0.500
O 4e 0.000 0.538 0.250
O 8f 0.659 0.268 0.223
O 8f 0.828 0.418 0.405
O 8f 0.271 0.996 0.599
O 8f 0.909 0.129 0.597
O 8f 0.112 0.150 0.245
Ta has 6 or 7 O at 1.88–2.13 Å; Au has 2 O at 2.01–2.03 Å.

The lowest states of the two searches for KRbTa2O6, in the potential:
group  atoms  Å³/atom  meV/atom
Cm        10    12.88       0.0
Cm        10    12.88       0.0
P1        30    12.88       0.3
P1        30    12.88       0.3
P1        30    12.88       0.3
P1        30    12.88       0.3
P1        20    12.87       0.5
P1        30    12.88       0.5
P1        30    12.88       0.5
Cm        30    12.88       0.6
Pmc21     20    12.88       0.6
Pmc21     20    12.87       0.6

The lowest of them:
Cm; a 5.671, b 5.665, c 8.016, α 90.0, β 90.1, γ 90.0
K 2a 0.994 0.500 0.152
Rb 2a 0.996 0.500 0.651
Ta 2a 0.486 0.500 0.909
Ta 2a 0.486 0.500 0.405
O 2a 0.502 0.500 0.646
O 4b 0.755 0.249 0.393
O 4b 0.755 0.249 0.902
O 2a 0.505 0.500 0.147
K has 12 O at 2.76–2.90 Å; Rb has 12 O at 2.80–2.91 Å; Ta has 6 O at 1.91–2.11 Å.

The lowest states of the two searches for KRbTa4O11, in the potential:
group  atoms  Å³/atom  meV/atom
P-1       34    15.14       0.0
P-1       34    15.14       0.0
Cc        34    15.19       0.2
P-1       34    15.23       0.2
Cc        34    15.17       0.2
Cc        34    15.23       0.2
Cm        17    15.23       0.2
P-1       34    15.22       0.2
P-1       34    15.23       0.2
C2        34    15.22       0.4
C2        17    12.51       5.7
P1        34    12.49       6.6

The lowest of them:
P-1; a 7.698, b 7.801, c 9.543, α 81.7, β 81.3, γ 65.9
K 2i 0.819 0.337 0.417
Rb 2i 0.318 0.816 0.901
Ta 2i 0.201 0.308 0.998
Ta 2i 0.618 0.107 0.712
Ta 2i 0.892 0.390 0.787
Ta 2i 0.688 0.799 0.504
O 2i 0.408 0.234 0.854
O 2i 0.953 0.801 0.074
O 2i 0.809 0.941 0.575
O 2i 0.541 0.023 0.361
O 2i 0.780 0.224 0.747
O 2i 0.697 0.895 0.866
O 2i 0.107 0.314 0.632
O 2i 0.756 0.593 0.646
O 2i 0.493 0.291 0.562
O 2i 0.297 0.480 0.065
O 2i 0.029 0.538 0.860
K has 9 O at 2.80–3.26 Å; Rb has 9 O at 2.88–3.35 Å; Ta has 6 O at 1.87–2.15 Å.

The lowest states of the two searches for Rb2Ta4O11, in the potential:
group  atoms  Å³/atom  meV/atom
R-3c      34    12.50       0.0
C2/m      17    15.35       3.5
C2/m      17    15.35       3.5
R32       17    12.54      26.4
P1        34    15.34      27.2
Cc        34    15.38      30.6
P1        17    13.90      32.3
P1        34    13.91      33.2
P1        17    13.88      34.5
P1        34    14.32      38.0
Cc        34    12.68      39.1
C2        17    12.68      40.8

The lowest of them:
R-3c; a 6.299, b 6.299, c 37.090, α 90.0, β 90.0, γ 120.0
Rb 12c 0.000 0.000 0.176
Ta 18e 0.631 0.631 0.250
Ta 6b 0.333 0.667 0.167
O 36f 0.108 0.710 0.135
O 18e 0.419 0.086 0.083
O 12c 0.667 0.333 0.240
Rb has 10 O at 2.71–3.17 Å; Ta has 6 O at 1.95–2.05 Å.

The lowest states of the two searches for Rb4Ta6O17, in the potential:
group  atoms  Å³/atom  meV/atom
P-1       27    14.23       0.0
P2        27    14.21       1.6
P1        27    14.20       6.2
P1        54    14.12      11.9
P1        54    14.12      12.6
C2/m      27    17.73      17.0
C2/m      27    17.73      17.0
P1        27    15.53      29.9
P1        54    17.22      41.1
P1        27    17.77      42.0
P1        54    17.61      44.2
P1        54    17.69      44.7

The lowest of them:
P-1; a 3.951, b 9.340, c 10.685, α 103.1, β 90.3, γ 90.3
Rb 2i 0.976 0.359 0.045
Rb 2i 0.012 0.779 0.571
Ta 2i 0.530 0.482 0.679
Ta 2i 0.543 0.900 0.860
Ta 2i 0.545 0.803 0.230
O 2i 0.504 0.879 0.047
O 2i 0.496 0.309 0.228
O 2i 0.503 0.411 0.845
O 2i 0.504 0.980 0.710
O 2i 0.997 0.511 0.321
O 2i 0.489 0.259 0.614
O 2i 0.011 0.891 0.861
O 1h 0.500 0.500 0.500
O 2i 0.011 0.806 0.214
Rb has 11 O at 2.74–3.24 Å; Ta has 6 O at 1.85–2.23 Å.

The lowest states of the two searches for Rb3Ta5O14, in the potential:
group  atoms  Å³/atom  meV/atom
P31m      22    14.71       0.0
P31m      22    14.70       0.0
P1        22    13.66       6.6
P1        22    13.66       6.6
P1        44    13.64      15.6
P1        44    13.64      16.0
P1        44    14.58      16.5
P1        44    13.78      17.1
P1        22    14.03      17.2
P1        22    14.03      17.2
P1        22    14.03      17.2
P1        44    13.90      17.2

The lowest of them:
P31m; a 9.722, b 9.722, c 3.952, α 90.0, β 90.0, γ 120.0
Rb 3c 0.000 0.619 0.899
Ta 2b 0.333 0.667 0.398
Ta 3c 0.000 0.221 0.417
O 2b 0.333 0.667 0.883
O 3c 0.000 0.231 0.886
O 3c 0.000 0.833 0.385
O 6d 0.831 0.285 0.379
Rb has 12 O at 2.83–3.39 Å; Ta has 5 or 6 O at 1.85–2.10 Å.
